# Excerpts of the magnetic runs: La4Pr3Mo4O24 (part 1 of 2)

The nominal charges in La4Pr3Mo4O24 are La +3, Pr +4, Mo +6 and O -2.

Starting structure, polymorph F1 (state F1-13), from a relaxation in r²SCAN+rVV10 that didn't meet its tolerances
atoms  volume (Å³ an atom)
35     13.745

Our DFT code, linear response in r²SCAN+U, polymorph F1, in a first state, with U in = Pr 4.0 eV, cell repeated 1×1×1
Crystal: 35 atoms, lattice volume = 481.075 Å³
Pr (atom 32 and its equivalents): n₀ = 2.1922, χ₀ = -0.0564 eV⁻¹, χ = -0.0501 eV⁻¹, U = 2.228 eV
Pr (atom 33 and its equivalents): n₀ = 2.1838, χ₀ = -0.0558 eV⁻¹, χ = -0.0494 eV⁻¹, U = 2.294 eV
Pr (atom 34 and its equivalents): n₀ = 1.9014, χ₀ = -0.5278 eV⁻¹, χ = -0.1398 eV⁻¹, U = 5.257 eV

Our DFT code, linear response in r²SCAN+U, polymorph F1, in the lowest state of the search below, with U in = Pr 3.26 eV, cell repeated 1×1×1
Crystal: 35 atoms, lattice volume = 481.075 Å³
Pr (atom 32 and its equivalents): n₀ = 2.2083, χ₀ = -0.0647 eV⁻¹, χ = -0.0557 eV⁻¹, U = 2.509 eV
Pr (atom 33 and its equivalents): n₀ = 2.1976, χ₀ = -0.0659 eV⁻¹, χ = -0.0559 eV⁻¹, U = 2.687 eV
Pr (atom 34 and its equivalents): n₀ = 1.9368, χ₀ = -0.5443 eV⁻¹, χ = -0.1408 eV⁻¹, U = 5.262 eV

U by element, polymorph F1. The U used comes from the state before the last search, as the mean over that element's sites, and the last column is how far it moves when recalculated in that search's lowest state
element  U used (eV)  from             change (eV)
Pr       3.26         linear response  0.23

Occupation-matrix control in r²SCAN+U, polymorph F1, Pr with 2 electrons on two of the cell's three Pr ions, over which the whole cell's energy is shared, while the others start as they last ended: 38 of 38 starts converged, and the lowest 14 end within 1 meV an ion of each other.
  
above lowest (eV an ion)  gap (eV)  moments (μB)
0.0000                    1.00      Pr |m| 1.23 to 1.90

Occupation-matrix control in r²SCAN+U, polymorph F1, Pr with 1 electrons on one of the cell's three Pr ions, over which the whole cell's energy is shared, while the others start as they last ended: 11 of 11 starts converged (its two orbital bases give 11 distinct high-spin fillings), and the lowest 10 are listed.
  
start                above lowest (eV an ion)  gap (eV)  moments (μB)
↑ x(y2-z2), ↓ none   0.0000                    0.99      Pr |m| 1.23 to 1.90
↑ y(3x2-y2), ↓ none  0.0000                    0.99      Pr |m| 1.23 to 1.90
↑ yz2, ↓ none        0.0001                    0.99      Pr |m| 1.23 to 1.90
↑ xz2, ↓ none        0.0001                    0.99      Pr |m| 1.23 to 1.90
↑ z3, ↓ none         0.0001                    0.99      Pr |m| 1.23 to 1.90
↑ x3, ↓ none         0.0001                    0.99      Pr |m| 1.23 to 1.90
↑ xyz, ↓ none        0.0008                    1.00      Pr |m| 1.23 to 1.90
↑ z(x2-y2), ↓ none   0.0010                    0.99      Pr |m| 1.23 to 1.90
↑ y(z2-x2), ↓ none   0.0770                    0.72      O |m| 0.00 to 0.12 Pr |m| 1.22 to 1.90
↑ x(x2-3y2), ↓ none  0.1706                    0.64      Pr |m| 1.23 to 1.90

The routes to the ground state at that U, polymorph F1. Each is named for its start, which the run is free to leave. The fillings tried have the nominal charge's count of electrons, or one within an electron of it. Where none of them beat the state that the search began with, an element's lowest filling is that state's
route                          E (eV)         gap (eV)  moments (μB)
lowest of all                  -79458.82842   0.998     Pr +1.90,+1.90,+1.23
each element's lowest filling  -79458.82832   0.979     Pr +1.90,+1.90,+1.23
Our code's search              -79458.82842   0.998     Pr +1.90,+1.90,+1.23
U-ramping                      not converged            none

Unlike fillings after relaxation of the cell and atoms in r²SCAN+U+D4, polymorph F1. The spin orders are calculated on filling 1
state      atoms  volume (Å³ an atom)  space group  E (eV)        gap (eV)  moments (μB)
filling 1  35     13.908               P1           -79462.11521  1.362     Pr +1.92,+1.91,+1.19
filling 2  35     13.909               P1           -79462.11521  1.36      Pr +1.92,+1.91,+1.19
filling 3  35     13.902               P1           -79461.5428   1.309     Pr +1.92,-0.00,+1.19

The same in HSE06+D4, polymorph F1
state      E (eV)        gap (eV)  moments (μB)
filling 1  -79318.38714  2.558     Pr +1.92,+1.91,+1.06
filling 3  -79317.96051  2.286     Pr +1.92,-0.00,+1.06

The primitive cell to which the supercells and wavevectors below refer, and its spins, polymorph F1
a =   7.0781  -0.0016  -0.0080  (Å; length 7.078)
b =  -0.1148   7.2390  -0.0066  (Å; length 7.240)
c =  -0.3351  -3.0488   9.5033  (Å; length 9.986)
element  fractional position   moment (μB)
Pr       0.7467 0.9176 0.8273  +1.92
Pr       0.4083 0.6045 0.1475  +1.91
Pr       0.2416 0.6460 0.7919  +1.19

Collinear spin orders in r²SCAN+U, polymorph F1, with the occupation matrices held (which in tests changed such energies by up to about a third): the lowest 14 of 25, each against parallel spins in its own supercell (rows of the matrix on the primitive cell)
supercell    spins   above parallel (meV a primitive cell)  gap (eV)
100/010/002  ududud  0.057                                  1.40
100/020/001  uuuddd  0.118                                  1.40
100/011/002  ududud  0.171                                  1.40
101/011/002  ududud  0.202                                  1.40
100/020/001  uddduu  0.212                                  1.40
101/010/002  ududud  0.225                                  1.42
100/010/001  udd     0.241                                  1.40
100/011/002  uudddu  0.247                                  1.40
200/010/001  uddduu  0.258                                  1.41
100/010/002  uudddu  0.278                                  1.41
101/010/002  uudddu  0.291                                  1.42
110/020/001  uddduu  0.365                                  1.39
101/011/002  uudddu  0.397                                  1.39
101/011/002  uuuddd  1.934                                  1.40

The order that is called the lowest from here on, polymorph F1
uuu in 100/010/001

Heisenberg fit, E = −Σ J s·s′ over pairs of unit spins within 7.0 Å, polymorph F1: 25 orders, rms energy 1.473 meV, rms miss of an order that is left out 0.116 meV
pair   distance (Å)  pairs a cell  J (meV)  error (meV)
Pr–Pr  3.80–3.80     1             0.952    0.017
Pr–Pr  4.00–4.02     2             0.056    0.012
Pr–Pr  5.09–5.09     1             -0.011   0.018
Pr–Pr  5.65–5.65     1             0.019    0.017
Pr–Pr  6.39–6.40     2             0.019    0.011
Pr–Pr  6.50–6.51     2             0.010    0.011
Pr–Pr  6.74–6.74     1             0.005    0.014
Pr–Pr  6.80–6.80     1             0.007    0.013
Pr–Pr  6.82–6.82     1             0.017    0.013

Our DFT code, HSE06, polymorph F1, the lowest order, run in supercell 100/010/002
Crystal: 70 atoms, lattice volume = 973.539 Å³
Magnetization: 10.0000 μB (288.0000 up, 278.0000 down)
Absolute magnetization: 10.9267 μB (∫|ρ↑−ρ↓|, with the PAW one-centre terms)
E sigma→0 (E₀):  -158622.002361 eV

Our DFT code, HSE06, polymorph F1, a rival (ududud in 100/010/002), run in supercell 100/010/002
Crystal: 70 atoms, lattice volume = 973.539 Å³
Magnetization: 0.0000 μB (283.0000 up, 283.0000 down)
Absolute magnetization: 10.9200 μB (∫|ρ↑−ρ↓|, with the PAW one-centre terms)
E sigma→0 (E₀):  -158622.002309 eV

That rival above the lowest order, polymorph F1. It is the closest among the orders that fit one supercell with the lowest, kept their moments before the hybrid and differ from it in the fitted pairs' alignments. The hybrid's difference is rounded to a hundredth of a meV
functional  meV a primitive cell
r²SCAN+U    0.057
HSE06       0.030

Classical Monte Carlo on the fitted couplings, without anisotropy, polymorph F1. The order parameter m is the root of the spins' share in their strongest wavevector, and the other columns are the largest cell's. χ is from the net moment's mean square with nothing subtracted, so in a cell with a net moment it grows with the cell
T (K)  m, 432 spins  m, 1152 spins  m, 3456 spins  C (k_B a spin)  χ (μB/T a spin)  net moment / saturation  wavevector
0.153  0.894         0.886          0.884          1.15            1.11e+04         0.883                    0 0 0
0.203  0.853         0.848          0.842          1.00            7.56e+03         0.841                    0 0 0
0.269  0.801         0.787          0.780          1.11            4.87e+03         0.778                    0 0 0
0.357  0.705         0.698          0.682          1.17            2.8e+03          0.679                    0 0 0
0.473  0.500         0.448          0.442          1.94            890              0.440                    0 0 0
0.628  0.245         0.170          0.114          0.74            15               0.062                    0 0 0.125
0.834  0.204         0.136          0.086          0.52            4.12             0.036                    0.083 0 0
1.11   0.187         0.124          0.077          0.38            2.09             0.030                    0.083 0.917 0.125

Peaks in that Monte Carlo, polymorph F1
spins  peak of m's variance (K)  maximum of smoothed C (K)  its height (k_B a spin)
432    0.5                       0.473                      1.79
1152   0.49                      0.473                      1.55
3456   0.5                       0.473                      1.74
peak of m's variance for 8 sets of couplings drawn from the fit's errors, each cooled through half as many temperatures, 432 spins (K): 0.42, 0.33, 0.5, 0.43, 0.49, 0.5, 0.56, 0.59
their standard deviation (K): 0.08
m at the lowest temperature (0.0867 K), from the smallest cell to the largest: 0.942, 0.939, 0.937
the largest cell's strongest wavevector at the 25 temperatures below the peak: 0 0 0 at 25
its highest m there: 0.937

The lowest order after its own relaxation in r²SCAN+U+D4, polymorph F1
state         atoms  volume (Å³ an atom)  space group  E (eV)        gap (eV)  moments (μB)
lowest order  35     13.908               P1           -79462.11521  1.362     Pr +1.92,+1.91,+1.19



Our DFT code, the run with spin–orbit coupling, polymorph F1. Fully relativistic potentials give this energy a zero of its own.
  R²SCAN+U gives a shell that isn't half full too little orbital moment, in an f shell by several times, so its orbital and total
  moments here are unreliable
Magnetization: |M| = 4.9636 μB,  M = (+4.9636, +0.0018, +0.0006) μB
E sigma→0 (E₀):  -79333.558803 eV
--- Hubbard shell moments (per corrected site; Tr N in electrons; μ in μ_B) ---
  shell 0 (Pr): Tr N=2.1937  μ_S=(+1.9653, +0.0009, +0.0008)  μ_L=(-0.4141, -0.0052, -0.0080)  μ=(+1.5512, -0.0043, -0.0073)
  shell 1 (Pr): Tr N=2.1873  μ_S=(+1.9603, +0.0014, -0.0011)  μ_L=(-0.3988, -0.0321, +0.0207)  μ=(+1.5615, -0.0307, +0.0196)
  shell 2 (Pr): Tr N=1.9366  μ_S=(+1.2756, -0.0010, +0.0003)  μ_L=(-0.2812, +0.0156, -0.0036)  μ=(+0.9944, +0.0146, -0.0034)

Our DFT code, high-frequency dielectric response in HSE06, polymorph F1
The run gave no tensor, so it sets no share of exact exchange, and the final method is HSE06+D4.

On the structure relaxed in HSE06+D4, polymorph F1 (35 atoms, P1, 13.636 Å³ an atom). The gaps are between the points of a coarse k-mesh, and so are upper limits
method and order        E (eV)        gap (eV)  net moment (μB)  moments (μB)
HSE06+D4, lowest order  -79318.57963  2.678     5.0              Pr +1.91,+1.90,+1.04

The lowest order's own cell after that relaxation, and its moments over 0.3 μB, polymorph F1
a =   7.0327   0.0059  -0.0084  (Å; length 7.033)
b =  -0.1064   7.1802  -0.0153  (Å; length 7.181)
c =  -0.3369  -3.0359   9.4585  (Å; length 9.939)
element  fractional position   moment (μB)
Pr       0.7462 0.9183 0.8259  +1.91
Pr       0.4077 0.6044 0.1439  +1.91
Pr       0.2420 0.6472 0.7905  +1.03

Starting structure, polymorph S79, from a relaxation in r²SCAN+rVV10 that didn't meet its tolerances
atoms  volume (Å³ an atom)
35     13.886

Our DFT code, linear response in r²SCAN+U, polymorph S79, in a first state, with U in = Pr 4.0 eV, cell repeated 1×1×1
Crystal: 35 atoms, lattice volume = 486.007 Å³
Pr (atom 32 and its equivalents): n₀ = 2.1899, χ₀ = -0.0573 eV⁻¹, χ = -0.0508 eV⁻¹, U = 2.241 eV
Pr (atom 33 and its equivalents): n₀ = 1.9996, χ₀ = -0.4060 eV⁻¹, χ = -0.1322 eV⁻¹, U = 5.091 eV
Pr (atom 34 and its equivalents): n₀ = 2.1975, χ₀ = -0.0727 eV⁻¹, χ = -0.0586 eV⁻¹, U = 3.260 eV

Our DFT code, linear response in r²SCAN+U, polymorph S79, in the lowest state of an earlier search, with U in = Pr 3.53 eV, cell repeated 1×1×1
Crystal: 35 atoms, lattice volume = 486.007 Å³
The response gave no U.

Mean energy of the shell's filled levels (eV), polymorph S79, and the U at which r²SCAN+U meets HSE06: U in + (HSE06 − at U in) / (at U in + 1 − at U in)
element  measured from                      HSE06  at U in  at U in + 1  U (eV)
Pr       the mean of the filled O p levels  2.278  1.572    1.12         1.97

Our DFT code, linear response in r²SCAN+U, polymorph S79, in the lowest state of the search below, with U in = Pr 1.97 eV, cell repeated 1×1×1
Crystal: 35 atoms, lattice volume = 486.007 Å³
The response gave no U.

Mean energy of the shell's filled levels (eV), polymorph S79, and the U at which r²SCAN+U meets HSE06: U in + (HSE06 − at U in) / (at U in + 1 − at U in)
element  measured from                      HSE06  at U in  at U in + 1  U (eV)
Pr       the mean of the filled O p levels  2.278  2.282    1.833        1.98

U by element, polymorph S79. The U used comes from the state before the last search, as the mean over that element's sites, and the last column is how far it moves when recalculated in that search's lowest state
element  U used (eV)  from              change (eV)
Pr       1.97         matched to HSE06  0.01

Occupation-matrix control in r²SCAN+U, polymorph S79, Pr with 2 electrons on two of the cell's three Pr ions, over which the whole cell's energy is shared, while the others start as they last ended: 38 of 38 starts converged (its two orbital bases give 37 distinct high-spin fillings), and the lowest 10 are listed.
  
start                        above lowest (eV an ion)  gap (eV)  moments (μB)
↑ xyz y(3x2-y2), ↓ none      0.0000                    0.43      O |m| 0.00 to 0.12 Pr |m| 1.30 to 1.91
↑ z3 y(3x2-y2), ↓ none       0.0001                    0.36      O |m| 0.00 to 0.13 Pr |m| 1.30 to 1.90
↑ xz2 y(3x2-y2), ↓ none      0.0001                    0.36      O |m| 0.00 to 0.13 Pr |m| 1.30 to 1.90
↑ y3 xyz, ↓ none             0.0001                    0.36      O |m| 0.00 to 0.13 Pr |m| 1.30 to 1.90
↑ y3 y(z2-x2), ↓ none        0.0001                    0.36      O |m| 0.00 to 0.13 Pr |m| 1.30 to 1.90
↑ y3 z3, ↓ none              0.0001                    0.36      O |m| 0.00 to 0.13 Pr |m| 1.30 to 1.90
↑ z(x2-y2) xyz, ↓ none       0.0001                    0.36      O |m| 0.00 to 0.13 Pr |m| 1.30 to 1.90
↑ y(z2-x2) z(x2-y2), ↓ none  0.0001                    0.36      O |m| 0.00 to 0.13 Pr |m| 1.30 to 1.90
↑ y3 x(y2-z2), ↓ none        0.0001                    0.36      O |m| 0.00 to 0.13 Pr |m| 1.30 to 1.90
↑ z3 z(x2-y2), ↓ none        0.0001                    0.36      O |m| 0.00 to 0.13 Pr |m| 1.30 to 1.90

Occupation-matrix control in r²SCAN+U, polymorph S79, Pr with 1 electrons on one of the cell's three Pr ions, over which the whole cell's energy is shared, while the others start as they last ended: 11 of 11 starts converged (its two orbital bases give 11 distinct high-spin fillings), and the lowest 10 are listed.
  
start                above lowest (eV an ion)  gap (eV)  moments (μB)
↑ x(y2-z2), ↓ none   0.0000                    0.43      O |m| 0.00 to 0.12 Pr |m| 1.30 to 1.91
↑ xyz, ↓ none        0.0002                    0.36      O |m| 0.00 to 0.13 Pr |m| 1.30 to 1.90
↑ z(x2-y2), ↓ none   0.0002                    0.36      O |m| 0.00 to 0.13 Pr |m| 1.30 to 1.90
↑ xz2, ↓ none        0.0002                    0.36      O |m| 0.00 to 0.13 Pr |m| 1.30 to 1.90
↑ y3, ↓ none         0.0002                    0.36      O |m| 0.00 to 0.13 Pr |m| 1.30 to 1.90
↑ y(3x2-y2), ↓ none  0.0003                    0.36      O |m| 0.00 to 0.13 Pr |m| 1.30 to 1.90
↑ x(x2-3y2), ↓ none  0.0005                    0.36      O |m| 0.00 to 0.13 Pr |m| 1.30 to 1.90
↑ z3, ↓ none         0.0191                    0.24      O |m| 0.00 to 0.11 Pr |m| 1.26 to 1.91
↑ x3, ↓ none         0.1493                    0.28      O |m| 0.00 to 0.14 Pr |m| 1.29 to 1.90
↑ y(z2-x2), ↓ none   0.2827                    0.28      Pr |m| 1.19 to 1.90

The routes to the ground state at that U, polymorph S79. Each is named for its start, which the run is free to leave. The fillings tried have the nominal charge's count of electrons, or one within an electron of it. Where none of them beat the state that the search began with, an element's lowest filling is that state's
route                          E (eV)         gap (eV)  moments (μB)
lowest of all                  -79459.84158   0.434     O |m| 0.00 to 0.12 Pr -1.91,+1.30,+1.86
each element's lowest filling  -79459.84099   0.356     O |m| 0.00 to 0.13 Pr +1.90,+1.30,+1.86
Our code's search              -79459.84156   0.434     O |m| 0.00 to 0.12 Pr -1.91,+1.30,+1.86
U-ramping                      not converged            none

Unlike fillings after relaxation of the cell and atoms in r²SCAN+U+D4, polymorph S79. The spin orders are calculated on filling 1
state      atoms  volume (Å³ an atom)  space group  E (eV)        gap (eV)  moments (μB)
filling 1  35     14.016               P1           -79463.04459  0.807     O |m| 0.00 to 0.12 Pr +1.91,+1.24,+1.89
filling 2  35     14.015               P1           -79463.04457  0.807     O |m| 0.00 to 0.12 Pr +1.91,+1.24,+1.89
filling 3  35     14.015               P1           -79463.04457  0.807     O |m| 0.00 to 0.12 Pr +1.91,+1.24,+1.89

The primitive cell to which the supercells and wavevectors below refer, and its spins, polymorph S79
a =   6.9519  -0.0033   0.0031  (Å; length 6.952)
b =   0.0066   7.2969   0.0118  (Å; length 7.297)
c =   0.3869   3.3081   9.6759  (Å; length 10.233)
element  fractional position   moment (μB)
Pr       0.2808 0.6146 0.2414  +1.91
Pr       0.7849 0.2859 0.3542  +1.24
Pr       0.2678 0.1265 0.2391  +1.89


The order that is called the lowest from here on, polymorph S79
uddduu in 101/010/002


Our DFT code, HSE06, polymorph S79, the lowest order, run in supercell 101/010/002
Crystal: 70 atoms, lattice volume = 981.115 Å³
Magnetization: 0.0000 μB (283.0000 up, 283.0000 down)
Absolute magnetization: 11.0987 μB (∫|ρ↑−ρ↓|, with the PAW one-centre terms)
E sigma→0 (E₀):  -158622.231414 eV

Our DFT code, HSE06, polymorph S79, a rival (uudddu in 101/010/002), run in supercell 101/010/002
Crystal: 70 atoms, lattice volume = 981.115 Å³
Magnetization: 0.0000 μB (283.0000 up, 283.0000 down)
Absolute magnetization: 11.1088 μB (∫|ρ↑−ρ↓|, with the PAW one-centre terms)
E sigma→0 (E₀):  -158622.231226 eV

That rival above the lowest order, polymorph S79. It is the closest among the orders that fit one supercell with the lowest, kept their moments before the hybrid and differ from it in the fitted pairs' alignments. The hybrid's difference is rounded to a hundredth of a meV
functional  meV a primitive cell
r²SCAN+U    0.951
HSE06       0.090
other orders that lie below that rival in r²SCAN+U and weren't run in HSE06: 4, the nearest within 0.011 meV of the lowest

No Monte Carlo for polymorph S79, as the fit doesn't determine the couplings: it misses an order that is left out by over two fifths of the rms energy
range of the orders' energies, a spin, over k_B (K): 37.7

The lowest order after its own relaxation in r²SCAN+U+D4, polymorph S79. A supercell has its own k-mesh, so this energy doesn't compare with the primitive cell's
state         atoms  volume (Å³ an atom)  space group  E (eV)         gap (eV)  moments (μB)
lowest order  70     14.017               P1           -158926.08673  0.966     Pr +1.91,-1.24,-1.89,-1.91,+1.24,+1.89



Our DFT code, the run with spin–orbit coupling, polymorph S79. Fully relativistic potentials give this energy a zero of its own.
  R²SCAN+U gives a shell that isn't half full too little orbital moment, in an f shell by several times, so its orbital and total
  moments here are unreliable
Magnetization: |M| = 0.0000 μB,  M = (-0.0000, +0.0000, -0.0000) μB
E sigma→0 (E₀):  -158668.985918 eV
--- Hubbard shell moments (per corrected site; Tr N in electrons; μ in μ_B) ---
  shell 0 (Pr): Tr N=2.2311  μ_S=(-1.9661, +0.0001, -0.0005)  μ_L=(+0.4163, -0.0054, -0.0005)  μ=(-1.5498, -0.0054, -0.0010)
  shell 1 (Pr): Tr N=2.0610  μ_S=(+1.3346, -0.0004, -0.0002)  μ_L=(-0.2631, +0.0023, +0.0146)  μ=(+1.0715, +0.0020, +0.0143)
  shell 2 (Pr): Tr N=2.2398  μ_S=(+1.9605, +0.0000, +0.0002)  μ_L=(-0.4149, -0.0036, +0.0031)  μ=(+1.5456, -0.0036, +0.0032)
  shell 3 (Pr): Tr N=2.2311  μ_S=(+1.9661, -0.0001, +0.0005)  μ_L=(-0.4163, +0.0054, +0.0005)  μ=(+1.5498, +0.0054, +0.0010)
  shell 4 (Pr): Tr N=2.0610  μ_S=(-1.3346, +0.0004, +0.0002)  μ_L=(+0.2631, -0.0023, -0.0146)  μ=(-1.0715, -0.0020, -0.0143)
  (the other shells' lines are left out)

Our DFT code, high-frequency dielectric response in HSE06, polymorph S79
The run left the spins that it started with, so it sets no share of exact exchange, and the final method is HSE06+D4.

On the structure relaxed in HSE06+D4, polymorph S79 (70 atoms, P1, 13.764 Å³ an atom). The gaps are between the points of a coarse k-mesh, and so are upper limits
method and order          E (eV)         gap (eV)  net moment (μB)  moments (μB)
HSE06+D4, lowest order    -158637.33871  2.505     0.0              Pr +1.91,-1.10,-1.90,-1.91,+1.10,+1.90
HSE06+D4, parallel spins  -158637.33152  2.422     10.0             Pr +1.91,+1.09,+1.90,+1.91,+1.09,+1.90

The lowest order's own cell after that relaxation, and its moments over 0.3 μB, polymorph S79
a =   0.0091   7.2467   0.0129  (Å; length 7.247)
b =  -6.5141   3.2878   9.6323  (Å; length 12.084)
c =   7.2899   3.2861   9.6423  (Å; length 12.527)
element  fractional position   moment (μB)
Pr       0.6143 0.9780 0.2635  +1.91
Pr       0.2846 0.7853 0.5706  -1.10
Pr       0.1270 0.9856 0.2531  -1.90
Pr       0.6143 0.4780 0.7634  -1.91
Pr       0.2846 0.2853 0.0706  +1.10
Pr       0.1270 0.4856 0.7531  +1.90

Starting structure, polymorph F3 (state F3-1), from a relaxation in r²SCAN+rVV10 that didn't meet its tolerances
atoms  volume (Å³ an atom)
35     13.758

Our DFT code, linear response in r²SCAN+U, polymorph F3, in a first state, with U in = Pr 4.0 eV, cell repeated 2×1×1
Crystal: 70 atoms, lattice volume = 963.045 Å³
The response gave no U.

Mean energy of the shell's filled levels (eV), polymorph F3, and the U at which r²SCAN+U meets HSE06: U in + (HSE06 − at U in) / (at U in + 1 − at U in)
element  measured from                      HSE06  at U in  at U in + 1  U (eV)
Pr       the mean of the filled O p levels  2.221  1.437    1.133        1.43

Our DFT code, linear response in r²SCAN+U, polymorph F3, in the lowest state of the search below, with U in = Pr 1.43 eV, cell repeated 2×1×1
Crystal: 70 atoms, lattice volume = 963.045 Å³
The response gave no U.

Mean energy of the shell's filled levels (eV), polymorph F3, and the U at which r²SCAN+U meets HSE06: U in + (HSE06 − at U in) / (at U in + 1 − at U in)
element  measured from                      HSE06  at U in  at U in + 1  U (eV)
Pr       the mean of the filled O p levels  2.22   2.267    1.888        1.55

U by element, polymorph F3. The U used comes from the state before the last search, as the mean over that element's sites, and the last column is how far it moves when recalculated in that search's lowest state
element  U used (eV)  from              change (eV)
Pr       1.43         matched to HSE06  0.12

Occupation-matrix control in r²SCAN+U, polymorph F3, Pr with 2 electrons on one of the cell's three Pr ions, over which the whole cell's energy is shared, while the others start as they last ended: 38 of 38 starts converged, and the lowest 12 end within 1 meV an ion of each other.
  
above lowest (eV an ion)  gap (eV)  moments (μB)
0.0000                    0.16      Pr |m| 1.50 to 1.80

Occupation-matrix control in r²SCAN+U, polymorph F3, Pr with 1 electrons on two of the cell's three Pr ions, over which the whole cell's energy is shared, while the others start as they last ended: 11 of 11 starts converged (its two orbital bases give 11 distinct high-spin fillings), and the lowest 10 are listed.
  
start                above lowest (eV an ion)  gap (eV)  moments (μB)
↑ z(x2-y2), ↓ none   0.0000                    0.16      Pr |m| 1.50 to 1.80
↑ x(y2-z2), ↓ none   0.0000                    0.16      Pr |m| 1.50 to 1.80
↑ yz2, ↓ none        0.0000                    0.16      Pr |m| 1.50 to 1.80
↑ xz2, ↓ none        0.0000                    0.16      Pr |m| 1.50 to 1.80
↑ y(z2-x2), ↓ none   0.0000                    0.16      Pr |m| 1.50 to 1.80
↑ x(x2-3y2), ↓ none  0.0000                    0.16      Pr |m| 1.50 to 1.80
↑ y3, ↓ none         0.0000                    0.16      Pr |m| 1.50 to 1.80
↑ x3, ↓ none         0.0000                    0.16      Pr |m| 1.50 to 1.80
↑ y(3x2-y2), ↓ none  0.0000                    0.16      Pr |m| 1.50 to 1.80
↑ xyz, ↓ none        0.0028                    0.16      Pr |m| 1.52 to 1.77

The routes to the ground state at that U, polymorph F3. Each is named for its start, which the run is free to leave. The fillings tried have the nominal charge's count of electrons, or one within an electron of it. Where none of them beat the state that the search began with, an element's lowest filling is that state's
route                          E (eV)         gap (eV)  moments (μB)
lowest of all                  -79460.25329   0.162     Pr +1.80,+1.67,+1.50
each element's lowest filling  -79460.25322   0.161     Pr +1.80,+1.67,+1.50
Our code's search              -79460.25329   0.162     Pr +1.80,+1.67,+1.50
U-ramping                      not converged            none

Unlike fillings after relaxation of the cell and atoms in r²SCAN+U+D4, polymorph F3. The spin orders are calculated on filling 1
state      atoms  volume (Å³ an atom)  space group  E (eV)        gap (eV)  moments (μB)
filling 1  35     13.84                P1           -79463.41575  0.179     Pr +1.82,+1.72,+1.45
filling 2  35     13.85                P1           -79463.41295  0.181     Pr +1.75,+1.75,+1.49
filling 3  35     13.844               P1           -79463.41569  0.178     Pr +1.82,+1.72,+1.45

The primitive cell to which the supercells and wavevectors below refer, and its spins, polymorph F3
a =   5.6642   0.0004   0.0039  (Å; length 5.664)
b =  -0.1518   9.1465   0.0245  (Å; length 9.148)
c =  -2.5657  -3.7765   9.3384  (Å; length 10.395)
element  fractional position   moment (μB)
Pr       0.5642 0.2871 0.9006  +1.82
Pr       0.1071 0.0352 0.9749  +1.72
Pr       0.4879 0.8598 0.7454  +1.45

Collinear spin orders in r²SCAN+U, polymorph F3, with the occupation matrices held (which in tests changed such energies by up to about a third): the lowest 14 of 32, each against parallel spins in its own supercell (rows of the matrix on the primitive cell)
supercell    spins   above parallel (meV a primitive cell)  gap (eV)
100/010/002  uuuddd  0.047                                  0.17
100/020/001  uudddu  0.133                                  0.17
100/011/002  uudddu  0.166                                  0.17
200/010/001  uuuddd  9.112                                  0.23
101/010/002  uuuddd  9.133                                  0.23
110/020/001  uudddu  9.222                                  0.23
101/011/002  uudddu  9.248                                  0.23
100/020/001  ududud  39.682                                 0.01
100/011/002  ududud  39.734                                 0.01
100/010/001  udd     40.081                                 0.01
100/010/002  uddduu  40.116                                 0.01
101/011/002  ududud  49.818                                 0.04
110/020/001  ududud  49.841                                 0.04
101/010/002  uddduu  50.571                                 0.04

The order that is called the lowest from here on, polymorph F3
uuu in 100/010/001


Our DFT code, HSE06, polymorph F3, the lowest order, run in supercell 100/010/002
Crystal: 70 atoms, lattice volume = 968.831 Å³
Magnetization: 10.0000 μB (288.0000 up, 278.0000 down)
Absolute magnetization: 10.9717 μB (∫|ρ↑−ρ↓|, with the PAW one-centre terms)
E sigma→0 (E₀):  -158621.554856 eV

Our DFT code, HSE06, polymorph F3, a rival (uuuddd in 100/010/002), run in supercell 100/010/002
Crystal: 70 atoms, lattice volume = 968.831 Å³
Magnetization: 0.0000 μB (283.0000 up, 283.0000 down)
Absolute magnetization: 10.9704 μB (∫|ρ↑−ρ↓|, with the PAW one-centre terms)
E sigma→0 (E₀):  -158621.554847 eV

That rival above the lowest order, polymorph F3. It is the closest among the orders that fit one supercell with the lowest, kept their moments before the hybrid and differ from it in the fitted pairs' alignments. The hybrid's difference is rounded to a hundredth of a meV
functional  meV a primitive cell
r²SCAN+U    0.047
HSE06       0.000

Classical Monte Carlo on the fitted couplings, without anisotropy, polymorph F3. Those that aren't determined keep the damped fit's own values. The order parameter m is the root of the spins' share in their strongest wavevector, and the other columns are the largest cell's. χ is from the net moment's mean square with nothing subtracted, so in a cell with a net moment it grows with the cell
T (K)  m, 384 spins  m, 1080 spins  m, 3840 spins  C (k_B a spin)  χ (μB/T a spin)  net moment / saturation  wavevector
2      0.642         0.599          0.439          1.08            2.28             0.041                    0 0.5 0.125
5      0.504         0.357          0.359          0.99            1.99             0.062                    0 0.5 0.375
6.18   0.461         0.354          0.248          1.03            0.973            0.048                    0 0.4 0.625
8.2    0.437         0.324          0.247          1.12            1.12             0.053                    0 0.4 0.25
10.1   0.461         0.305          0.202          1.02            1.37             0.074                    0 0.3 0.25

Peaks in that Monte Carlo, polymorph F3
spins  peak of m's variance (K)  maximum of smoothed C (K)  its height (k_B a spin)
384    6.3                       17.9                       1.10
1080   4.63                      2                          1.13
3840   5.28                      2 (the coldest run)        1.08
peak of m's variance for 8 sets of couplings drawn from the fit's errors, each cooled through half as many temperatures, 384 spins (K): 23.9, 5.13, 7.05, 30.37, 31.27, 14.16, 10.2, 5.88
their standard deviation (K): 10.95
m at the lowest temperature (2 K), from the smallest cell to the largest: 0.642, 0.599, 0.439
the largest cell's strongest wavevector at the 6 temperatures below the peak: 0 0.5 0.375 at 4; 0 0.5 0.125 at 1; 0 0.5 0.5 at 1
its highest m there: 0.439, too low to establish an order with one wavevector

The lowest order after its own relaxation in r²SCAN+U+D4, polymorph F3
state         atoms  volume (Å³ an atom)  space group  E (eV)        gap (eV)  moments (μB)
lowest order  35     13.84                P1           -79463.41575  0.179     Pr +1.82,+1.72,+1.45



Our DFT code, the run with spin–orbit coupling, polymorph F3. Fully relativistic potentials give this energy a zero of its own.
  R²SCAN+U gives a shell that isn't half full too little orbital moment, in an f shell by several times, so its orbital and total
  moments here are unreliable
Magnetization: |M| = 1.1381 μB,  M = (-1.1381, +0.0005, +0.0013) μB
E sigma→0 (E₀):  -79334.801790 eV
--- Hubbard shell moments (per corrected site; Tr N in electrons; μ in μ_B) ---
  shell 0 (Pr): Tr N=2.2184  μ_S=(+1.8965, +0.0011, +0.0011)  μ_L=(-0.3418, +0.0019, -0.0018)  μ=(+1.5547, +0.0030, -0.0007)
  shell 1 (Pr): Tr N=2.1490  μ_S=(-1.7630, -0.0002, +0.0003)  μ_L=(+0.4116, +0.0107, -0.0055)  μ=(-1.3514, +0.0105, -0.0052)
  shell 2 (Pr): Tr N=2.0380  μ_S=(-1.4951, +0.0008, +0.0017)  μ_L=(+0.3235, +0.0075, -0.0071)  μ=(-1.1716, +0.0083, -0.0054)

Our DFT code, high-frequency dielectric response in HSE06, polymorph F3
The run left the spins that it started with, so it sets no share of exact exchange, and the final method is HSE06+D4.

On the structure relaxed in HSE06+D4, polymorph F3 (35 atoms, P1, 13.657 Å³ an atom). The gaps are between the points of a coarse k-mesh, and so are upper limits
method and order        E (eV)        gap (eV)  net moment (μB)  moments (μB)
HSE06+D4, lowest order  -79318.55531  2.099     5.0              Pr +1.90,+1.90,+1.05

The lowest order's own cell after that relaxation, and its moments over 0.3 μB, polymorph F3
a =   5.6299   0.0019   0.0045  (Å; length 5.630)
b =  -0.1486   9.1116   0.0070  (Å; length 9.113)
c =  -2.5499  -3.7805   9.3129  (Å; length 10.369)
element  fractional position   moment (μB)
Pr       0.5633 0.2908 0.9012  +1.90
Pr       0.1019 0.0397 0.9778  +1.90
Pr       0.4900 0.8677 0.7543  +1.05

Starting structure, polymorph S111, from a relaxation in r²SCAN+rVV10 that didn't meet its tolerances
atoms  volume (Å³ an atom)
35     13.777

Our DFT code, linear response in r²SCAN+U, polymorph S111, in a first state, with U in = Pr 4.0 eV, cell repeated 1×1×1
Crystal: 35 atoms, lattice volume = 482.192 Å³
Pr (atom 32 and its equivalents): n₀ = 2.1831, χ₀ = -0.0637 eV⁻¹, χ = -0.0539 eV⁻¹, U = 2.826 eV
Pr (atom 33 and its equivalents): n₀ = 2.1423, χ₀ = -0.1959 eV⁻¹, χ = -0.0930 eV⁻¹, U = 5.555 eV
Pr (atom 34 and its equivalents): n₀ = 2.0685, χ₀ = -0.4027 eV⁻¹, χ = -0.1177 eV⁻¹, U = 5.964 eV

Our DFT code, linear response in r²SCAN+U, polymorph S111, in the lowest state of the search below, with U in = Pr 4.78 eV, cell repeated 1×1×1
Crystal: 35 atoms, lattice volume = 482.192 Å³
Pr (atom 32 and its equivalents): n₀ = 2.1689, χ₀ = -0.0526 eV⁻¹, χ = -0.0468 eV⁻¹, U = 2.333 eV
Pr (atom 33 and its equivalents): n₀ = 2.1632, χ₀ = -0.1129 eV⁻¹, χ = -0.0751 eV⁻¹, U = 4.389 eV
Pr (atom 34 and its equivalents): n₀ = 2.0828, χ₀ = -0.3256 eV⁻¹, χ = -0.1073 eV⁻¹, U = 6.225 eV

U by element, polymorph S111. The U used comes from the state before the last search, as the mean over that element's sites, and the last column is how far it moves when recalculated in that search's lowest state.
  This polymorph's U lies far from those of the other polymorphs and may be wrong, which would also change the cells relaxed with
  it and their couplings
element  U used (eV)  from             change (eV)
Pr       4.78         linear response  -0.46

Occupation-matrix control in r²SCAN+U, polymorph S111, Pr with 2 electrons: 38 of 38 starts converged, and the lowest 15 end within 1 meV an ion of each other.
  
above lowest (eV an ion)  gap (eV)  moments (μB)
0.0000                    0.09      O |m| 0.00 to 0.22 Pr |m| 1.70 to 1.91

The routes to the ground state at that U, polymorph S111. Each is named for its start, which the run is free to leave. The fillings tried have the nominal charge's count of electrons, or one within an electron of it. Where none of them beat the state that the search began with, an element's lowest filling is that state's
route                          E (eV)         gap (eV)  moments (μB)
lowest of all                  -79457.93043   0.096     O |m| 0.00 to 0.22 Pr +1.91,+1.79,+1.70
each element's lowest filling  -79457.93042   0.096     O |m| 0.00 to 0.22 Pr +1.91,+1.79,+1.70
Our code's search              -79457.93043   0.095     O |m| 0.00 to 0.22 Pr +1.91,+1.79,+1.70
U-ramping                      not converged            none

Unlike fillings after relaxation of the cell and atoms in r²SCAN+U+D4, polymorph S111. The spin orders are calculated on filling 1
state                      atoms  volume (Å³ an atom)  space group  E (eV)        gap (eV)  moments (μB)
filling 1 (stopped short)  35     13.777               P1           -79460.96932  0.085     O |m| 0.00 to 0.22 Pr +1.91,+1.78,+1.71
filling 2 (stopped short)  35     13.777               P1           -79460.93709  0.148     O |m| 0.00 to 0.22 Pr +1.91,+1.76,+1.72

The primitive cell to which the supercells and wavevectors below refer, and its spins, polymorph S111
a =   6.9892  -0.0007  -0.0054  (Å; length 6.989)
b =   0.0202   7.2650  -0.0092  (Å; length 7.265)
c =   0.4261   3.3149   9.4918  (Å; length 10.063)
element  fractional position   moment (μB)
Pr       0.7422 0.8711 0.7502  +1.91
Pr       0.2172 0.6452 0.6600  +1.78
Pr       0.7255 0.3756 0.7582  +1.71

Collinear spin orders in r²SCAN+U, polymorph S111, with the occupation matrices held (which in tests changed such energies by up to about a third): the lowest 14 of 30, each against parallel spins in its own supercell (rows of the matrix on the primitive cell)
supercell    spins   above parallel (meV a primitive cell)  gap (eV)
100/010/002  uuuddd  0.068                                  0.23
100/011/002  uddduu  9.315                                  0.28
100/020/001  uddduu  9.330                                  0.28
100/010/001  udd     10.431                                 0.23
100/010/002  uddduu  10.491                                 0.23
100/020/001  uuuudd  12.490                                 0.26
100/011/002  uuuddd  15.539                                 0.27
200/010/001  ududud  41.498                                 0.30
101/010/002  ududud  41.510                                 0.30
110/020/001  uudddu  45.605                                 0.26
101/011/002  uudddu  45.608                                 0.26
200/010/001  uudddu  48.798                                 0.29
101/010/002  uudddu  48.808                                 0.29
101/011/002  ududud  53.323                                 0.26

The order that is called the lowest from here on, polymorph S111
uuu in 100/010/001


Our DFT code, HSE06, polymorph S111, the lowest order, run in supercell 100/010/002
Crystal: 70 atoms, lattice volume = 964.385 Å³
Magnetization: 10.0000 μB (288.0000 up, 278.0000 down)
Absolute magnetization: 11.1799 μB (∫|ρ↑−ρ↓|, with the PAW one-centre terms)
E sigma→0 (E₀):  -158620.913781 eV

Our DFT code, HSE06, polymorph S111, a rival (uuuddd in 100/010/002), run in supercell 100/010/002
Crystal: 70 atoms, lattice volume = 964.385 Å³
Magnetization: 0.0000 μB (283.0000 up, 283.0000 down)
Absolute magnetization: 11.1791 μB (∫|ρ↑−ρ↓|, with the PAW one-centre terms)
E sigma→0 (E₀):  -158620.913770 eV
